# Optical properties: La2Cr5O18, polymorph S5

The nominal charges in La2Cr5O18 are La +3, Cr +6 and O -2.

Optical properties of La2Cr5O18 in polymorph S5
Structure: S5 (P1), 50 atoms
Method: independent electrons in r²SCAN+rVV10, shifted by 1.13 eV to HSE06's gap
Left out: excitons, local fields (not in the ±; a field response has them), transitions that need a phonon, spin–orbit coupling in the spectrum, bands over 23 eV up
Not converged: absorption just above the edge, and so its onset and a film's efficiency


VASP, diagonal of the static dielectric tensor before the shift (principal values and birefringence use the whole tensor)
     E(ev)        X           Y           Z
    0.000000    4.920884    4.954389    5.050785

VASP, HSE06's levels at the band edges (eV)
 k-point     3 :       0.0000    0.5000    0.0000
  band No.  band energies     occupation
    199       0.1648      2.00000
    200       0.2390      2.00000
    201       3.9300      0.00000
    202       4.0209      0.00000
 k-point     5 :       0.0000    0.0000    0.5000
  band No.  band energies     occupation
    199       0.1932      2.00000
    200       0.2245      2.00000
    201       3.8863      0.00000
    202       3.9463      0.00000

Direct transitions in r²SCAN+rVV10, with oscillator strengths f along x, y, z
lowest: 2.527 eV at (0.5, 0, 0), (O p 96%) → (Cr d 71% and O p 25%), f = 0.0123, 0.0130, 0.0019
no single one among the 20 lowest at each point (from at most the 11 highest filled bands to at most the 7 lowest empty ones) has f ≥ 0.05

First and highest prominent peaks of the mean ε₂ below 14 eV
4.68 eV: 6.05, O p → Cr d 64% and O p → O p 27%
6.56 eV: 4.66, O p → Cr d 52% and O p → O p 24%
7.90 eV: 4.81, O p → Cr d 42% and O p → O p 20%

Highest prominent peak of the loss function below 24 eV
11.7 eV: 0.93

Colour of daylight after 10 µm (CIELAB)
after the shift: L* 100, a* 0, b* 0
with no shift: L* 98, a* -24, b* 116

Values (± is the change between k-meshes, and at least the last digit)
Gap in r²SCAN+rVV10 (eV): 2.52
Gap in HSE06 (eV): 3.65 ± 0.02
Least direct gap after the shift (eV): 3.65 ± 0.02
Mean electronic permittivity after the shift: 4.31 ± 0.01
Most that the missing bands could add to it, by the sum rule: 0.76
Mean permittivity with no shift: 4.97
Mean index at 589 nm: 2.175 ± 0.004
Birefringence at 589 nm without local fields: 0.114 ± 0.001
Abbe number: 14 ± 1
Energy at which absorption first reaches 1 per µm (eV): 3.65 ± 0.02
Absorption 0.5 eV above the least direct gap (1/µm): 22.3 ± 0.2
Exciton's radius in the hydrogen model (Å): 0.3 (under the model's least radius, 8; binding: no value)
Ideal solar efficiency of a 500 nm film (%): 0.7 ± 0.1
Solar limit of a perfect absorber with the same gap (%): 0.7 ± 0.1



Wall time and hardware
Rough PBE steps, only to start the orbitals (for the spectrum), in VASP at 600 eV, 50 atoms of S5 (P1), 8 k-points, 248 bands: 2890 s on 16 CPU cores (Intel(R) Xeon(R) Processor @ 2.80GHz)
r²SCAN+rVV10, self-consistent (for the spectrum), in VASP at 600 eV, 50 atoms of S5 (P1), 8 k-points, 248 bands: 2186 s on 16 CPU cores (Intel(R) Xeon(R) Processor @ 2.80GHz)
r²SCAN+rVV10, dielectric function at the held density (for the spectrum), in VASP at 600 eV, 50 atoms of S5 (P1), 8 k-points, 416 bands: 898 s on 16 CPU cores (Intel(R) Xeon(R) Processor @ 2.80GHz)
r²SCAN+rVV10, dielectric function at the held density (for the spectrum), in VASP at 600 eV, 50 atoms of S5 (P1), 19 k-points, 416 bands: 2072 s on 16 CPU cores (Intel(R) Xeon(R) Processor @ 2.80GHz)
r²SCAN+rVV10, dipoles at single k-points at the held density (for the spectrum), in VASP at 600 eV, 50 atoms of S5 (P1), 4 k-points, 256 bands: 1421 s on 16 CPU cores (Intel(R) Xeon(R) Processor @ 2.80GHz)
Rough PBE steps, only to start the orbitals (for HSE06's gap), in VASP at 500 eV, 50 atoms of S5 (P1), 8 k-points, 245 bands: 2388 s on 16 CPU cores (AMD EPYC)
r²SCAN, self-consistent (for HSE06's gap), in VASP at 500 eV, 50 atoms of S5 (P1), 8 k-points, 245 bands: 856 s on 16 CPU cores (AMD EPYC)
r²SCAN, continued with the band edges' points (for HSE06's gap), in VASP at 500 eV, 50 atoms of S5 (P1), 10 k-points, 246 bands: 525 s on 16 CPU cores (AMD EPYC)
HSE06, self-consistent from converged r²SCAN orbitals (for HSE06's gap), in VASP at 500 eV, 50 atoms of S5 (P1), 10 k-points, 248 bands: 11062 s on 16 CPU cores (AMD EPYC)
Rough PBE steps, only to start the orbitals (for the error bar of HSE06's gap; the 2 starts that it took to settle the electrons), in VASP at 500 eV, 50 atoms of S5 (P1), 1 k-point, 248 bands: 369 s on 16 CPU cores (AMD EPYC)
r²SCAN, self-consistent (for the error bar of HSE06's gap; the 2 passes that it took to settle the electrons), in VASP at 500 eV, 50 atoms of S5 (P1), 1 k-point, 248 bands: 1307 s on 16 CPU cores (AMD EPYC)
r²SCAN, continued with the band edges' points (for the error bar of HSE06's gap), in VASP at 500 eV, 50 atoms of S5 (P1), 3 k-points, 248 bands: 269 s on 16 CPU cores (AMD EPYC)
HSE06, self-consistent from converged r²SCAN orbitals (for the error bar of HSE06's gap), in VASP at 500 eV, 50 atoms of S5 (P1), 3 k-points, 256 bands: 817 s on 16 CPU cores (AMD EPYC)

Further known sources of error: the limited number of empty bands.
